# Inelastic neutron scattering: Sr6Eu3Mn2CoCl24, polymorph S970

The nominal charges in Sr6Eu3Mn2CoCl24 are Sr +2, Eu +2, Mn +2, Co +2 and Cl -1.

Inelastic neutron scattering of polymorph S970: peaks of a powder's coherent one-phonon spectrum at 20 K, from the learned potential's phonons, averaged over Q from 2 to 10 1/Å
A peak is a bin, 0.50 meV wide, that stands over three combined standard errors above the dip between it and any higher one. The search starts after the first bin that lies wholly above 0.1 THz, and at most the ten highest are listed.
| Energy (meV) | THz | S (fm² per meV and atom) | Standard error of S over ten batches of directions |
| --- | --- | --- | --- |
| 6.2 | 1.50 | 0.3987 | ±0.0076 |
| 7.7 | 1.86 | 0.4043 | ±0.0048 |
| 8.7 | 2.10 | 0.3603 | ±0.0055 |
| 11.2 | 2.70 | 0.2878 | ±0.0033 |
| 13.1 | 3.18 | 0.3796 | ±0.0046 |
| 14.6 | 3.54 | 0.3761 | ±0.0044 |
| 18.1 | 4.38 | 0.3580 | ±0.0059 |
| 19.6 | 4.74 | 0.3755 | ±0.0049 |
| 23.6 | 5.70 | 0.2457 | ±0.0041 |
| 26.0 | 6.30 | 0.2408 | ±0.0023 |

Limits and warnings
The bars cover the sampling alone. Incoherent scattering, absorption, scattering by several phonons and the modes' widths are left out, as is which Q and E an instrument can reach.
In S970 53% of the rms force at 600 K isn't harmonic, so its values at that temperature and above are rough.
No separate long-range electric term is added to the phonons, so the splitting of longitudinal from transverse optical modes is missing at Γ and rough near it.
Neutrons are strongly absorbed by natural Eu, and that absorption is left out.
The potential has no spins, and magnetic scattering is left out.
The scattering length of Eu is complex and depends on energy, and one real number is used for it.

Wall time and hardware
The phonons, the pair distributions and the neutron spectra together, in the learned potential, for S970 (36 atoms in the cell): 14 s on one H100 and 20 CPU cores, both shared with up to five other calculations.
